# A search for the whole electrode reaction for S4: Y2V4Cu3O16

Its self-consistent runs, the preliminary ones and those for corrections included. Energies and band edges depend on the cutoff and k-points, and different programs and functionals share no zero
| Program | Functional | Cutoff (eV) | Cell | Å³/atom | k-points | Energy (eV) | Pressure (GPa) | Largest force (eV/Å) |
| --- | --- | --- | --- | --- | --- | --- | --- | --- |
| VASP | r2scan+rvv10 (spin) | 500 | Cu2O2 | 10.677 | 42 | −35.73753 |  | 0.0055 |
| VASP | r2scan+rvv10 (spin) | 600 | Cu2O2 | 10.638 | 57 | −35.72753 | −0.049 | 0.0028 |
| VASP | r2scan+rvv10 | 500 | Cu2O2 | 10.638 | 86 | −35.61277 |  | 0.0047 |
| VASP | r2scan+rvv10 (spin) | 500 | Cu2O2 | 10.638 | 86 | −35.73979 |  | 0.0046 |
| VASP | r2scan+rvv10 (spin) | 500 | Cu2O2 | 10.638 | 86 | −35.78829 |  | 0.0045 |
| VASP | r2scan+rvv10 (spin) | 500 | Cu4O4 | 10.638 | 48 | −71.57899 |  | 0.0021 |
| VASP | r2scan+rvv10 (spin) | 500 | Cu4O4 | 10.638 | 48 | −71.57279 |  | 0.0023 |
| VASP | r2scan+rvv10 (spin) | 500 | Cu4O4 | 10.638 | 50 | −71.60525 |  | 0.1669 |
| VASP | r2scan+rvv10 (spin) | 500 | Cu2O2 | 10.638 | 95 | −35.73916 |  | 0.0037 |
| VASP | r2scan+rvv10 (spin) | 500 | Cu8O8 | 10.638 | 24 | −143.19532 |  | 0.0030 |
| VASP | r2scan+rvv10 (spin) | 500 | Cu4O4 | 10.638 | 44 | −71.63943 |  | 0.0031 |
| VASP | r2scan+rvv10 (spin) | 500 | Cu2O2 | 10.638 | 88 | −35.73871 |  | 0.0046 |
| VASP | r2scan+rvv10 (spin) | 600 | Cu4O4 | 10.656 | 21 | −71.61366 | 0.122 | 0.0061 |
| VASP | r2scan+rvv10 | 600 | Cu2O2 | 10.624 | 57 | −35.60777 | −0.077 | 0.0116 |
| VASP | r2scan+rvv10 (spin) | 600 | Cu4O4 | 10.656 | 58 | −71.61345 | −0.018 | 0.0073 |
| VASP | r2scan+rvv10 | 600 | Cu2O2 | 10.624 | 728 | −35.60752 | −0.065 | 0.0120 |
| VASP | r2scan+rvv10 (spin) | 500 | V2Cu1O6 | 10.893 | 31 | −96.20524 |  | 0.5282 |
| VASP | r2scan+rvv10 (spin) | 600 | V2Cu1O6 | 10.672 | 31 | −96.25781 | 0.055 | 0.0121 |
| VASP | r2scan+rvv10 (spin) | 600 | V2Cu1O6 | 10.672 | 148 | −96.25689 | 0.230 | 0.0130 |
| VASP | r2scan+rvv10 | 500 | V2Cu1O6 | 10.672 | 58 | −95.91128 |  | 0.3575 |
| VASP | r2scan+rvv10 (spin) | 500 | V2Cu1O6 | 10.672 | 58 | −96.22367 |  | 0.0237 |
| VASP | r2scan+rvv10 (spin) | 500 | V4Cu2O12 | 10.672 | 30 | −192.45794 |  | 0.0429 |
| VASP | r2scan+rvv10 (spin) | 500 | V4Cu2O12 | 10.672 | 31 | −192.47179 |  | 0.0432 |
| VASP | r2scan+rvv10 (spin) | 500 | V2Cu1O6 | 10.672 | 61 | −96.22383 |  | 0.0233 |
| VASP | r2scan+rvv10 (spin) | 600 | V4Cu2O12 | 10.672 | 62 | −192.53387 | 0.182 | 0.0554 |
| VASP | r2scan+rvv10 (spin) | 500 | Y2V2O8 | 13.346 | 6 | −157.86786 |  | 0.3631 |
| VASP | r2scan+rvv10 | 600 | Y2V2O8 | 13.202 | 6 | −157.92744 | −0.008 | 0.0101 |
| VASP | r2scan+rvv10 | 600 | Y2V2O8 | 13.202 | 18 | −157.92775 | 0.026 | 0.0113 |
| VASP | r2scan+rvv10 (spin) | 500 | V9Cu1 | 13.094 | 16 | −152.61177 |  | 0.0622 |
| VASP | r2scan+rvv10 | 600 | V9Cu1 | 12.958 | 23 | −152.73135 | −0.044 | 0.0016 |
| VASP | r2scan+rvv10 (spin) | 500 | V9Cu1 | 12.958 | 56 | −152.58405 |  | 0.0309 |
| VASP | r2scan+rvv10 | 500 | V9Cu1 | 12.958 | 56 | −152.58405 |  | 0.0285 |
| VASP | r2scan+rvv10 (spin) | 500 | V9Cu1 | 12.958 | 56 | −152.58405 |  | 0.0299 |
| VASP | r2scan+rvv10 (spin) | 500 | V9Cu1 | 12.958 | 56 | −152.58405 |  | 0.0310 |
| VASP | r2scan+rvv10 (spin) | 500 | V9Cu1 | 12.958 | 56 | −152.58405 |  | 0.0313 |
| VASP | r2scan+rvv10 (spin) | 500 | V9Cu1 | 12.958 | 56 | −152.58405 |  | 0.0318 |
| VASP | r2scan+rvv10 (spin) | 500 | V9Cu1 | 12.958 | 56 | −152.58405 |  | 0.0300 |
| VASP | r2scan+rvv10 | 600 | V9Cu1 | 12.958 | 98 | −152.67909 | 0.072 | 0.0323 |
| VASP | r2scan+rvv10 (spin) | 500 | Y1Cu5 | 14.526 | 12 | −73.79956 |  | 0.0000 |
| VASP | r2scan+rvv10 (spin) | 600 | Y1Cu5 | 14.372 | 20 | −73.84192 | 0.029 | 0.0000 |
| VASP | r2scan+rvv10 (spin) | 600 | Y1Cu5 | 14.370 | 20 | −73.84189 | 0.034 | 0.0000 |
| VASP | r2scan+rvv10 (spin) | 500 | Y1Cu5 | 14.372 | 40 | −73.96737 |  | 0.0000 |
| VASP | r2scan+rvv10 | 500 | Y1Cu5 | 14.372 | 40 | −73.96737 |  | 0.0000 |
| VASP | r2scan+rvv10 | 600 | Y1Cu5 | 14.372 | 60 | −73.92354 | −0.092 | 0.0000 |
| VASP | r2scan+rvv10 (spin) | 500 | Li2O1 | 7.961 | 16 | −19.90133 |  | 0.0000 |
| VASP | r2scan+rvv10 | 600 | Li2O1 | 7.968 | 10 | −19.90801 | 0.002 | 0.0000 |
| VASP | r2scan+rvv10 | 600 | Li2O1 | 7.968 | 35 | −19.90823 | 0.003 | 0.0000 |
| VASP | r2scan+rvv10 (spin) | 500 | Li4Y4O8 | 12.416 | 12 | −194.11869 |  | 0.0588 |
| VASP | r2scan+rvv10 | 600 | Li4Y4O8 | 12.300 | 8 | −194.12512 | 0.072 | 0.0042 |
| VASP | r2scan+rvv10 | 600 | Li4Y4O8 | 12.300 | 30 | −194.12583 | 0.059 | 0.0040 |
| VASP | r2scan+rvv10 (spin) | 500 | V3Cu1 | 12.799 | 26 | −57.90405 |  | 0.0221 |
| VASP | r2scan+rvv10 | 600 | V3Cu1 | 12.654 | 46 | −57.93452 | 0.043 | 0.0111 |
| VASP | r2scan+rvv10 (spin) | 500 | V3Cu1 | 12.654 | 108 | −57.89511 |  | 0.0399 |
| VASP | r2scan+rvv10 | 500 | V3Cu1 | 12.654 | 108 | −57.89511 |  | 0.0402 |
| VASP | r2scan+rvv10 (spin) | 500 | V3Cu1 | 12.654 | 108 | −57.89511 |  | 0.0376 |
| VASP | r2scan+rvv10 (spin) | 500 | V6Cu2 | 12.654 | 64 | −115.79325 |  | 0.0480 |
| VASP | r2scan+rvv10 | 500 | V3Cu1 | 12.654 | 114 | −57.89654 |  | 0.0476 |
| VASP | r2scan+rvv10 (spin) | 500 | V3Cu1 | 12.654 | 108 | −57.89511 |  | 0.0402 |
| VASP | r2scan+rvv10 | 600 | V3Cu1 | 12.654 | 399 | −57.92354 | −0.039 | 0.0538 |
| VASP | r2scan+rvv10 (spin) | 500 | Li16O8 | 7.962 | 12 | −159.20865 |  | 0.0279 |
| VASP | r2scan+rvv10 | 600 | Li16O8 | 7.965 | 8 | −159.26018 | −0.021 | 0.0316 |
| VASP | r2scan+rvv10 | 600 | Li16O8 | 7.965 | 27 | −159.26097 | −0.023 | 0.0314 |
| VASP | r2scan+rvv10 (spin) | 500 | Li1Y2Cu16 | 13.463 | 6 | −215.14985 |  | 0.1332 |
| VASP | r2scan+rvv10 | 600 | Li1Y2Cu16 | 13.310 | 8 | −215.29937 | 0.074 | 0.0186 |
| VASP | r2scan+rvv10 (spin) | 500 | Li1Y2Cu16 | 13.310 | 16 | −215.30370 |  | 0.0948 |
| VASP | r2scan+rvv10 | 500 | Li1Y2Cu16 | 13.310 | 16 | −215.30371 |  | 0.0954 |
| VASP | r2scan+rvv10 | 600 | Li1Y2Cu16 | 13.310 | 31 | −215.16392 | 0.148 | 0.1424 |
| VASP | r2scan+rvv10 (spin) | 500 | V1 | 13.264 | 20 | −15.80041 |  | 0.0000 |
| VASP | r2scan+rvv10 | 600 | V1 | 13.171 | 56 | −15.80144 | 0.162 | 0.0000 |
| VASP | r2scan+rvv10 (spin) | 500 | V1 | 13.171 | 120 | −15.79178 |  | 0.0000 |
| VASP | r2scan+rvv10 | 500 | V1 | 13.171 | 120 | −15.79178 |  | 0.0000 |
| VASP | r2scan+rvv10 (spin) | 500 | V2 | 13.171 | 70 | −31.56998 |  | 0.0000 |
| VASP | r2scan+rvv10 | 500 | V1 | 13.171 | 125 | −15.78617 |  | 0.0000 |
| VASP | r2scan+rvv10 (spin) | 500 | V2 | 13.171 | 333 | −31.57490 |  | 0.0000 |
| VASP | r2scan+rvv10 | 500 | V1 | 13.171 | 145 | −15.78752 |  | 0.0000 |
| VASP | r2scan+rvv10 | 600 | V1 | 13.171 | 286 | −15.80211 | −0.009 | 0.0000 |
| VASP | r2scan+rvv10 (spin) | 500 | Li1Cu15 | 11.472 | 9 | −162.29199 |  | 0.0247 |
| VASP | r2scan+rvv10 | 600 | Li1Cu15 | 11.333 | 9 | −162.22382 | 0.108 | 0.0017 |
| VASP | r2scan+rvv10 (spin) | 500 | Li1Cu15 | 11.333 | 24 | −162.35589 |  | 0.0538 |
| VASP | r2scan+rvv10 | 500 | Li1Cu15 | 11.333 | 24 | −162.35589 |  | 0.0540 |
| VASP | r2scan+rvv10 | 600 | Li1Cu15 | 11.333 | 39 | −162.23062 | −0.338 | 0.0345 |
| VASP | r2scan+rvv10 (spin) | 500 | Cu2V3 | 12.562 | 14 | −68.39778 |  | 0.0456 |
| VASP | r2scan+rvv10 | 600 | Cu2V3 | 12.427 | 20 | −68.43692 | 0.053 | 0.0040 |
| VASP | r2scan+rvv10 (spin) | 500 | Cu2V3 | 12.427 | 60 | −68.40830 |  | 0.0636 |
| VASP | r2scan+rvv10 | 500 | Cu2V3 | 12.427 | 60 | −68.40830 |  | 0.0672 |
| VASP | r2scan+rvv10 (spin) | 500 | Cu2V3 | 12.427 | 60 | −68.40830 |  | 0.0643 |
| VASP | r2scan+rvv10 (spin) | 500 | Cu4V6 | 12.427 | 62 | −136.82996 |  | 0.0798 |
| VASP | r2scan+rvv10 | 500 | Cu2V3 | 12.427 | 65 | −68.41027 |  | 0.0778 |
| VASP | r2scan+rvv10 (spin) | 500 | Cu2V3 | 12.427 | 60 | −68.40831 |  | 0.0632 |
| VASP | r2scan+rvv10 | 600 | Cu2V3 | 12.427 | 87 | −68.43450 | 0.047 | 0.0872 |
